# A search for the first reaction for F1-79: BaSrV3PbO9

Its self-consistent runs, the preliminary ones and those for corrections included. Energies and band edges depend on the cutoff and k-points, and different programs and functionals share no zero
| Program | Functional | Cutoff (eV) | Cell | Å³/atom | k-points | Energy (eV) | Pressure (GPa) | Largest force (eV/Å) |
| --- | --- | --- | --- | --- | --- | --- | --- | --- |
| VASP | r2scan+rvv10 (spin) | 500 | V6O10 | 10.182 | 12 | −196.06986 |  | 0.2201 |
| VASP | r2scan+rvv10 (spin) | 600 | V6O10 | 10.033 | 21 | −196.24395 | 0.038 | 0.0096 |
| VASP | r2scan+rvv10 | 500 | V6O10 | 10.033 | 31 | −192.45353 |  | 0.8289 |
| VASP | r2scan+rvv10 (spin) | 500 | V6O10 | 10.033 | 31 | −196.14934 |  | 0.0193 |
| VASP | r2scan+rvv10 (spin) | 500 | V6O10 | 10.033 | 31 | −195.53277 |  | 0.4545 |
| VASP | r2scan+rvv10 (spin) | 500 | V6O10 | 10.033 | 31 | −195.33160 |  | 0.2620 |
| VASP | r2scan+rvv10 (spin) | 500 | V6O10 | 10.033 | 31 | −195.69937 |  | 0.7804 |
| VASP | r2scan+rvv10 (spin) | 500 | V12O20 | 10.033 | 31 | −391.61152 |  | 0.6937 |
| VASP | r2scan+rvv10 (spin) | 500 | V6O10 | 10.033 | 39 | −196.15126 |  | 0.0224 |
| VASP | r2scan+rvv10 (spin) | 500 | V12O20 | 10.033 | 18 | −391.33540 |  | 0.1558 |
| VASP | r2scan+rvv10 (spin) | 600 | V12O20 | 10.060 | 10 | −392.02481 | −0.016 | 0.0286 |
| VASP | r2scan+rvv10 (spin) | 600 | V12O20 | 10.060 | 82 | −392.02475 | 0.001 | 0.0291 |
| VASP | r2scan+rvv10 (spin) | 600 | V6O10 | 10.033 | 93 | −196.24256 | 0.086 | 0.0223 |
| VASP | r2scan+rvv10 (spin) | 500 | Ba3V2O8 | 15.917 | 5 | −201.36574 |  | 0.3913 |
| VASP | r2scan+rvv10 | 600 | Ba3V2O8 | 15.649 | 5 | −201.43694 | −0.060 | 0.0127 |
| VASP | r2scan+rvv10 | 600 | Ba3V2O8 | 15.649 | 16 | −201.43717 | −0.049 | 0.0136 |
| VASP | r2scan+rvv10 (spin) | 500 | V2Pb3O8 | 15.225 | 12 | −271.84943 |  | 0.3354 |
| VASP | r2scan+rvv10 | 600 | V2Pb3O8 | 14.786 | 8 | −271.92970 | −0.034 | 0.0064 |
| VASP | r2scan+rvv10 | 600 | V2Pb3O8 | 14.786 | 37 | −271.92778 | −0.035 | 0.0072 |
| VASP | r2scan+rvv10 (spin) | 500 | Sr3V2O8 | 14.148 | 7 | −177.67875 |  | 0.4147 |
| VASP | r2scan+rvv10 | 600 | Sr3V2O8 | 13.859 | 5 | −177.75189 | −0.028 | 0.0281 |
| VASP | r2scan+rvv10 | 600 | Sr3V2O8 | 13.859 | 20 | −177.75164 | −0.051 | 0.0297 |
| VASP | r2scan+rvv10 (spin) | 500 | O22V12Ba2 | 10.748 | 8 | −473.56283 |  | 0.3233 |
| VASP | r2scan+rvv10 (spin) | 600 | O22V12Ba2 | 10.634 | 8 | −473.81120 | −0.112 | 0.0320 |
| VASP | r2scan+rvv10 | 500 | O22V12Ba2 | 10.634 | 10 | −466.65548 |  | 1.3145 |
| VASP | r2scan+rvv10 (spin) | 500 | O22V12Ba2 | 10.634 | 10 | −473.61822 |  | 0.0394 |
| VASP | r2scan+rvv10 (spin) | 500 | O22V12Ba2 | 10.634 | 10 | −472.14618 |  | 0.5922 |
| VASP | r2scan+rvv10 (spin) | 500 | O22V12Ba2 | 10.634 | 10 | −473.13135 |  | 0.3203 |
| VASP | r2scan+rvv10 (spin) | 500 | O22V12Ba2 | 10.634 | 10 | −471.90135 |  | 0.4005 |
| VASP | r2scan+rvv10 (spin) | 500 | O22V12Ba2 | 10.634 | 10 | −473.27212 |  | 0.6975 |
| VASP | r2scan+rvv10 (spin) | 500 | O22V12Ba2 | 10.634 | 18 | −473.22881 |  | 0.5338 |
| VASP | r2scan+rvv10 (spin) | 600 | O22V12Ba2 | 10.634 | 16 | −473.80839 | −0.024 | 0.0440 |
| VASP | r2scan+rvv10 (spin) | 500 | V4Pb6O16 | 15.502 | 8 | −543.63803 |  | 0.3884 |
| VASP | r2scan+rvv10 | 600 | V4Pb6O16 | 15.112 | 6 | −543.79064 | −0.013 | 0.0217 |
| VASP | r2scan+rvv10 | 600 | V4Pb6O16 | 15.112 | 22 | −543.79051 | −0.052 | 0.0232 |
| VASP | r2scan+rvv10 (spin) | 500 | Sr1V1O3 | 11.276 | 10 | −68.23740 |  | 0.0000 |
| VASP | r2scan+rvv10 (spin) | 600 | Sr1V1O3 | 11.243 | 14 | −68.24264 | −0.037 | 0.0000 |
| VASP | r2scan+rvv10 | 500 | Sr1V1O3 | 11.243 | 19 | −68.16567 |  | 0.0000 |
| VASP | r2scan+rvv10 (spin) | 500 | Sr1V1O3 | 11.243 | 19 | −68.22754 |  | 0.0000 |
| VASP | r2scan+rvv10 (spin) | 500 | Sr2V2O6 | 11.243 | 11 | −136.33177 |  | 0.0000 |
| VASP | r2scan+rvv10 (spin) | 500 | Sr2V2O6 | 11.243 | 24 | −136.42579 |  | 0.0000 |
| VASP | r2scan+rvv10 (spin) | 600 | Sr1V1O3 | 11.243 | 44 | −68.24290 | −0.013 | 0.0000 |
| VASP | r2scan+rvv10 (spin) | 500 | Ba6V8Pb2O28 | 16.787 | 5 | −689.26571 |  | 0.5474 |
| VASP | r2scan+rvv10 | 600 | Ba6V8Pb2O28 | 15.730 | 5 | −689.97032 | −0.018 | 0.0164 |
| VASP | r2scan+rvv10 | 600 | Ba6V8Pb2O28 | 15.730 | 18 | −689.96940 | −0.032 | 0.0159 |
| VASP | r2scan+rvv10 (spin) | 500 | Sr6Si6O18 | 14.964 | 6 | −372.47990 |  | 0.1461 |
| VASP | r2scan+rvv10 | 600 | Sr6Si6O18 | 14.727 | 6 | −372.52200 | −0.015 | 0.0049 |
| VASP | r2scan+rvv10 | 600 | Sr6Si6O18 | 14.727 | 20 | −372.52221 | −0.021 | 0.0052 |
| VASP | r2scan+rvv10 (spin) | 500 | Sr4Si6Pb2O18 | 14.524 | 10 | −435.36730 |  | 0.1263 |
| VASP | r2scan+rvv10 | 600 | Sr4Si6Pb2O18 | 14.232 | 7 | −435.44160 | −0.001 | 0.0368 |
| VASP | r2scan+rvv10 | 600 | Sr4Si6Pb2O18 | 14.232 | 31 | −435.44196 | −0.001 | 0.0361 |
